# Molecular dynamics: survival, melting and thermal motion: In2Ni3Si3, polymorph S4

The nominal charges in In2Ni3Si3 are In +3, Ni +2 and Si -4.

Heating polymorph S4 at 20 K/ps and zero pressure in the learned potential (384 atoms, classical nuclei, and no surface, so a crystal superheats); ± is the standard error over runs, or half the step between readings if larger
run   mean order stays under 0.25 (K)  all atoms flow (K)  run ended (K)
1     1631                             1631                1791, flowing
2     1592                             1592                1751, flowing
3     1592                             1631                1791, flowing
mean  1605 ± 20                        1618 ± 20

The melt less the crystal, both at 1150 K; ± is from five blocks of 8 ps in all, doubled for their correlation, and leaves out slower swings of the melt, which may not have settled in so short a run
enthalpy, the heat of melting (meV/atom)  119 ± 7
change of volume (Å³/atom)                0.14 ± 0.08

A slab of the crystal beside its melt, which began as a third of the box, 40 ps at each temperature after 4 ps of settling; the rise is between the run's first and last 6 ps, so it misses what melted sooner and can be small where the slab has gone; ± is from the enthalpy's scatter, allowing for its correlation; only growth shows that a run is below the melting point, since a slab can stand this long above it
T (K)  enthalpy's rise (% of the heat of melting)  slab's atoms still in place, steadiest element (%)  melt on the lattice (%)
910    -4 ± 2                                      1                                                   2 to 1
1030   -3 ± 3                                      2                                                   4 to 2
1140   1 ± 3                                       50                                                  3 to 2
1260   6 ± 4                                       1                                                   4 to 1
1370   36 ± 5                                      2                                                   3 to 3
1480   52 ± 5                                      0                                                   4 to 4

Fixed temperatures, 50 ps each; ± is from five blocks; the enthalpy is from the crystal at rest; order is 1 at rest, and falls to 0 in a liquid but also where whole layers slide or groups turn; moves are over the last 40 ps, after settling; relaxed is the last frame at 0 K against the start
T set (K)  found (K)  enthalpy (meV/atom)  V (Å³/atom)     mean order  elements' order  atoms beyond 2 Å, 6 Å (%)  relaxed (meV/atom)
300        298        78.2 ± 0.5           15.526 ± 0.009  0.64        0.33 to 0.77     4, 0                       -0.8
500        501        135.4 ± 1.1          15.786 ± 0.013  0.63        0.33 to 0.74     9, 5                       -0.3
725        723        198.0 ± 1.1          16.006 ± 0.028  0.56        0.28 to 0.69     11, 6                      1.0
950        951        267.7 ± 2.2          16.291 ± 0.032  0.65        0.31 to 0.77     17, 11                     3.6
1150       1140       332.6 ± 2.8          16.543 ± 0.038  0.43        0.12 to 0.54     22, 16                     11.1

Straight lines through the runs set at 300 and 500 K, against the temperatures found; within that range In diffuses at 500 K
volume expansion (10⁻⁶/K)  82 ± 5
heat capacity (k/atom)     3.27 ± 0.07

Motion with no defects put in: the thermal factor B at 300 K, which is 8π² times an atom's variance along one direction, among those that kept to one site; and the moves from start to end of 40 ps at 1150 K; D is an upper limit where under two atoms went 6 Å
element  B (Å²)       atoms in B  atoms beyond 2 Å  beyond 6 Å  D (cm²/s)
Si       0.58 ± 0.01  144         1 of 144          1           not resolved
Ni       0.62 ± 0.01  144         1 of 144          0           not resolved
In       1.42 ± 0.05  42          81 of 96          60          3.04e-5 ± 2.82e-6

Wall time and hardware
Molecular dynamics (heating, beside the melt, fixed temperatures) in the learned potential, 384 to 1152 atoms, 272231 configurations: 2304 s on one NVIDIA H100 shared with up to 1 other run
